# A test for a moment under strain for F1-1: FeCuNiO3

Its self-consistent runs, the preliminary ones and those for corrections included. Energies and band edges depend on the program, functional, cutoff and k-points. A gap that is reported also takes in k-points off these meshes
| Program | Functional | Cutoff (eV) | Cell | Å³/atom | k-points | Energy (eV) | Band edges on its mesh (eV) | Pressure (GPa) | Largest force (eV/Å) |
| --- | --- | --- | --- | --- | --- | --- | --- | --- | --- |
| Our DFT code | r2scan+rvv10 (spin) | 420 | Cu4Ni4Fe4O12 | 10.490 | 27 | −74655.14896 | 11.8922 12.3674 | −1.900 | 0.2612 |
| Our DFT code | r2scan+rvv10 (spin) | 420 | Cu4Ni4Fe4O12 | 10.490 | 27 | −74654.37886 |  | −0.167 | 0.0598 |
| Our DFT code | r2scan+rvv10 (spin) | 420 | Cu4Ni4Fe4O12 | 10.490 | 27 | −74655.03187 | 11.8598 12.2707 | −1.371 | 0.1556 |
| Our DFT code | r2scan+rvv10 (spin) | 420 | Cu4Ni4Fe4O12 | 10.490 | 27 | −74654.42028 | 11.8666 12.3547 | −0.796 | 0.3155 |
| Our DFT code | r2scan+rvv10 (spin) | 420 | Cu4Ni4Fe4O12 | 10.490 | 27 | −74654.79349 | 11.8445 12.2450 | −1.060 | 0.2642 |
| Our DFT code | r2scan+rvv10 (spin) | 420 | Cu4Ni4Fe4O12 | 10.490 | 27 | −74654.81812 | 11.8516 12.3754 | −1.165 | 0.3129 |
| Our DFT code | r2scan+rvv10 (spin) | 420 | Cu4Ni4Fe4O12 | 10.490 | 27 | −74654.72841 | 11.8863 12.2935 | −1.058 | 0.2282 |
| Our DFT code | r2scan+rvv10 (spin) | 420 | Cu4Ni4Fe4O12 | 10.490 | 27 | −74654.73330 | 11.8825 12.3021 | −1.151 | 0.2395 |
| Our DFT code | r2scan+rvv10 (spin) | 420 | Cu4Ni4Fe4O12 | 10.490 | 27 | −74654.41549 | 11.8534 12.2762 | −0.280 | 0.0754 |
| Our DFT code | r2scan+rvv10 (spin) | 420 | Cu4Ni4Fe4O12 | 10.490 | 27 | −74654.43447 | 11.9443 12.3877 | −0.816 | 0.3145 |
| Our DFT code | r2scan+rvv10 (spin) | 420 | Cu4Ni4Fe4O12 | 10.490 | 27 | −74655.11532 | 11.8564 12.2975 | −1.600 | 0.2620 |
| Our DFT code | r2scan+rvv10 (non-collinear) | 420 | Cu4Ni4Fe4O12 | 10.490 | 27 | −74655.13486 | 11.8401 12.3290 |  |  |
| Our DFT code | r2scan+rvv10 (spin) | 500 | Cu4Ni4Fe4O12 | 10.490 | 39 | −74655.27680 | 11.8932 12.3650 | −1.932 | 0.2605 |
| Our DFT code | r2scan+rvv10 (non-collinear) | 500 | Cu4Ni4Fe4O12 | 10.397 | 39 | −74655.30890 | 11.9515 12.4916 | 0.025 | 0.0210 |
| Our DFT code | r2scan+rvv10 (spin) | 500 | Cu4Ni4Fe4O12 | 10.397 | 39 | −74655.31000 | 11.9486 12.5019 | 0.016 | 0.0210 |
